# Self-consistent phonons for PdCl2: TlPd2Cl5

Its self-consistent runs, the preliminary ones and those for corrections included. Energies and band edges depend on the cutoff and k-points, and different programs and functionals share no zero. A gap that is reported also takes in k-points off these meshes
| Program | Functional | Cutoff (eV) | Cell | Å³/atom | k-points | Energy (eV) | Band edges on its mesh (eV) | Pressure (GPa) | Largest force (eV/Å) |
| --- | --- | --- | --- | --- | --- | --- | --- | --- | --- |
| Our DFT code | r2scan+rvv10 | 500 | Pd2Cl4 | 21.655 | 26 | −18303.60900 | 6.0411 6.9070 | 0.060 | 0.0063 |
| Our DFT code | r2scan+rvv10 | 500 | Pd2Cl4 | 21.671 | 46 | −18303.60901 | 5.9623 6.9116 | −0.000 | 0.0001 |
| Our DFT code | r2scan+rvv10 | 500 | Pd2Cl4 | 21.671 | 92 | −18303.60904 | 6.0295 6.8306 | −0.000 | 0.0001 |
| Our DFT code | r2scan+rvv10 | 500 | Pd2Cl4 | 21.671 | 88 | −18303.60904 | 6.0055 6.8454 | −0.000 | 0.0001 |
| Our DFT code | r2scan+rvv10 | 500 | Pd2Cl4 | 21.671 | 96 | −18303.60905 | 5.9990 6.8446 | −0.000 | 0.0001 |
| Our DFT code | r2scan+rvv10 | 500 | Pd16Cl32 | 23.367 | 12 | −146421.33028 | 5.0849 5.6848 | 0.625 | 3.6420 |
| Our DFT code | r2scan+rvv10 | 500 | Pd16Cl32 | 23.367 | 12 | −146423.30395 | 5.0031 5.7230 | −0.828 | 3.4377 |
| Our DFT code | r2scan+rvv10 | 500 | Pd16Cl32 | 23.367 | 12 | −146421.92877 | 5.0350 5.7173 | −1.271 | 3.3265 |
| Our DFT code | r2scan+rvv10 | 500 | Pd16Cl32 | 23.367 | 12 | −146423.20517 | 5.0440 5.7664 | −0.976 | 2.3990 |
| Our DFT code | r2scan+rvv10 | 500 | Pd16Cl32 | 23.367 | 12 | −146422.01230 | 5.1439 5.7513 | 0.064 | 4.0010 |
| Our DFT code | r2scan+rvv10 | 500 | Pd16Cl32 | 23.367 | 12 | −146422.79645 | 5.1581 5.7102 | −1.286 | 3.2836 |
| Our DFT code | r2scan+rvv10 | 500 | Pd16Cl32 | 23.367 | 12 | −146421.10733 | 5.0144 5.6926 | −0.356 | 4.7880 |
| Our DFT code | r2scan+rvv10 | 500 | Pd16Cl32 | 23.367 | 12 | −146423.33626 | 5.0777 5.7319 | −0.627 | 3.0367 |
| Our DFT code | r2scan+rvv10 | 500 | Pd16Cl32 | 23.367 | 12 | −146423.35427 | 5.0457 5.7601 | −0.957 | 3.6415 |
| Our DFT code | r2scan+rvv10 | 500 | Pd16Cl32 | 23.367 | 12 | −146423.59436 | 5.0099 5.7767 | −0.803 | 3.6332 |
| Our DFT code | r2scan+rvv10 | 500 | Pd16Cl32 | 23.367 | 12 | −146423.39090 | 5.0458 5.8033 | −0.312 | 3.4391 |
| Our DFT code | r2scan+rvv10 | 500 | Pd16Cl32 | 23.367 | 12 | −146420.82317 | 5.0864 5.7187 | −0.105 | 4.3727 |
